# A search for the whole electrode reaction for F1-1: KRb3Ca6Au2F18

Its self-consistent runs, the preliminary ones and those for corrections included. Energies and band edges depend on the cutoff and k-points, and different programs and functionals share no zero
| Program | Functional | Cutoff (eV) | Cell | Å³/atom | k-points | Energy (eV) | Pressure (GPa) | Largest force (eV/Å) |
| --- | --- | --- | --- | --- | --- | --- | --- | --- |
| VASP | r2scan+rvv10 (spin) | 500 | Ca1F2 | 13.533 | 10 | −30.16720 |  | 0.0000 |
| VASP | r2scan+rvv10 | 600 | Ca1F2 | 13.219 | 8 | −30.17696 | 0.033 | 0.0000 |
| VASP | r2scan+rvv10 | 600 | Ca1F2 | 13.219 | 29 | −30.17706 | 0.017 | 0.0000 |
| VASP | r2scan+rvv10 (spin) | 500 | K1F1 | 18.802 | 10 | −16.90107 |  | 0.0000 |
| VASP | r2scan+rvv10 | 600 | K1F1 | 18.371 | 10 | −16.90203 | 0.036 | 0.0000 |
| VASP | r2scan+rvv10 | 600 | K1F1 | 18.371 | 29 | −16.90196 | 0.000 | 0.0000 |
| VASP | r2scan+rvv10 (spin) | 500 | K2Au2F8 | 16.993 | 6 | −161.17452 |  | 0.0229 |
| VASP | r2scan+rvv10 | 600 | K2Au2F8 | 16.448 | 5 | −161.18798 | 0.047 | 0.0065 |
| VASP | r2scan+rvv10 | 600 | K2Au2F8 | 16.448 | 18 | −161.18787 | 0.052 | 0.0057 |
| VASP | r2scan+rvv10 (spin) | 500 | Rb1Ca1F3 | 17.588 | 8 | −54.77067 |  | 0.0000 |
| VASP | r2scan+rvv10 | 600 | Rb1Ca1F3 | 17.333 | 6 | −54.78184 | −0.008 | 0.0000 |
| VASP | r2scan+rvv10 | 600 | Rb1Ca1F3 | 17.333 | 19 | −54.78236 | −0.062 | 0.0000 |
| VASP | r2scan+rvv10 (spin) | 500 | Rb4Ca4F12 | 17.568 | 8 | −219.20871 |  | 0.0180 |
| VASP | r2scan+rvv10 | 600 | Rb4Ca4F12 | 17.202 | 5 | −219.17446 | −0.019 | 0.0074 |
| VASP | r2scan+rvv10 | 600 | Rb4Ca4F12 | 17.202 | 20 | −219.17476 | −0.026 | 0.0067 |
| VASP | r2scan+rvv10 (spin) | 500 | Li1F1 | 8.176 | 20 | −13.27824 |  | 0.0000 |
| VASP | r2scan+rvv10 | 600 | Li1F1 | 7.865 | 16 | −13.28396 | 0.098 | 0.0000 |
| VASP | r2scan+rvv10 | 600 | Li1F1 | 7.865 | 56 | −13.28395 | −0.220 | 0.0000 |
| VASP | r2scan+rvv10 (spin) | 500 | Ca4Li4Au4 | 22.309 | 10 | −267.94696 |  | 0.0437 |
| VASP | r2scan+rvv10 | 600 | Ca4Li4Au4 | 21.856 | 12 | −268.04057 | 0.025 | 0.0054 |
| VASP | r2scan+rvv10 (spin) | 500 | Ca4Li4Au4 | 21.856 | 28 | −267.88014 |  | 0.0257 |
| VASP | r2scan+rvv10 | 500 | Ca4Li4Au4 | 21.856 | 28 | −267.88013 |  | 0.0297 |
| VASP | r2scan+rvv10 | 600 | Ca4Li4Au4 | 21.856 | 40 | −267.94899 | −0.015 | 0.0432 |
| VASP | r2scan+rvv10 (spin) | 500 | K1 | 78.046 | 8 | −8.09404 |  | 0.0000 |
| VASP | r2scan+rvv10 (spin) | 600 | K1 | 75.119 | 16 | −8.14689 | 0.005 | 0.0000 |
| VASP | r2scan+rvv10 (spin) | 600 | K1 | 75.105 | 16 | −8.14689 | 0.002 | 0.0000 |
| VASP | r2scan+rvv10 | 600 | K1 | 75.119 | 56 | −8.15328 | −0.009 | 0.0000 |
| VASP | r2scan+rvv10 (spin) | 500 | Rb1 | 95.681 | 12 | −15.84142 |  | 0.0000 |
| VASP | r2scan+rvv10 | 600 | Rb1 | 92.631 | 27 | −15.85300 | 0.000 | 0.0000 |
| VASP | r2scan+rvv10 | 600 | Rb1 | 92.631 | 126 | −15.86343 | −0.000 | 0.0000 |
